# Powder patterns and thermal motion: KEr3Te3Br18Cl4, polymorph S620

DFT here is VASP in r²SCAN+rVV10.

The nominal charges in KEr3Te3Br18Cl4 are K +1, Er +3, Te +4, Br -1 and Cl -1.

Conventional cell of polymorph S620 at 300 K, from DFT's static cell and the learned potential's expansion by zero-point and thermal motion together
| Space group | a (Å) | b | c | α (°) | β | γ |
| --- | --- | --- | --- | --- | --- | --- |
| P1 | 6.900 | 15.740 | 19.549 | 89.5 | 81.1 | 86.6 |

Its highest X-ray peaks from 2θ = 3.1° to 70°, simulated for a wavelength of 1.5406 Å and lines 0.12° wide, each given by the reflection that adds the most at its top, and how far the learned potential's own cell would shift that
| h k l | d (Å) | 2θ (°) | Peak's height (highest = 100) | Shift in 2θ (°) |
| --- | --- | --- | --- | --- |
| 0 1 −2 | 8.227 | 10.74 | 36 | 0.03 |
| 0 2 1 | 7.278 | 12.15 | 81 | 0.10 |
| 0 2 −2 | 6.094 | 14.52 | 100 | 0.09 |
| 0 2 3 | 4.980 | 17.80 | 30 | 0.06 |
| 1 0 −5 | 3.157 | 28.25 | 63 | −0.07 |
| 1 −4 3 | 3.045 | 29.30 | 39 | 0.25 |

Mean square displacements in S620 at 300 K, in the learned potential (Å²)
| Cl | K | Br | Te | Er |
| --- | --- | --- | --- | --- |
| 0.0430 | 0.0847 | 0.0524 | 0.0356 | 0.0296 |

Limits and warnings
Texture, absorption, anomalous scattering and diffuse scattering are left out.
With the force constants interpolated between the supercell's own wave vectors, S620 has imaginary modes down to 0.42i THz, which are left out of any sum that meets them. At q = (1/2, 1/2, 1/2) in the conventional cell's reciprocal axes, interpolation gives 0.40i THz, and a supercell that holds that wave vector gives 0.34i THz. So the structure may distort when cold, and values that hang on the lowest modes are unsure.
In S620 58% of the rms force at 600 K isn't harmonic, so its values at that temperature and above are rough.
For K in S620 54% of the rms force isn't harmonic at 100 K, so that element's motion is rough from there.
No separate long-range electric term is added to the phonons, so the splitting of longitudinal from transverse optical modes is missing at Γ and rough near it.
